# A search for the first reaction for F2-1: TiSi3PbSe9

Its self-consistent runs, the preliminary ones and those for corrections included. Energies and band edges depend on the cutoff and k-points, and different programs and functionals share no zero
| Program | Functional | Cutoff (eV) | Cell | Å³/atom | k-points | Energy (eV) | Pressure (GPa) | Largest force (eV/Å) |
| --- | --- | --- | --- | --- | --- | --- | --- | --- |
| VASP | r2scan+rvv10 (spin) | 500 | Si4Se8 | 28.550 | 8 | −154.07810 |  | 0.0555 |
| VASP | r2scan+rvv10 | 600 | Si4Se8 | 26.765 | 6 | −154.13678 | 0.025 | 0.0063 |
| VASP | r2scan+rvv10 | 600 | Si4Se8 | 26.777 | 6 | −154.13682 | −0.002 | 0.0020 |
| VASP | r2scan+rvv10 | 600 | Si4Se8 | 26.777 | 24 | −154.15524 | 0.006 | 0.0140 |
| VASP | r2scan+rvv10 (spin) | 500 | Ti1Se2 | 23.178 | 12 | −47.06213 |  | 0.1038 |
| VASP | r2scan+rvv10 | 600 | Ti1Se2 | 22.081 | 24 | −47.12105 | −0.026 | 0.0028 |
| VASP | r2scan+rvv10 (spin) | 500 | Ti1Se2 | 22.081 | 50 | −47.12817 |  | 0.0395 |
| VASP | r2scan+rvv10 | 500 | Ti1Se2 | 22.081 | 50 | −47.12817 |  | 0.0394 |
| VASP | r2scan+rvv10 | 600 | Ti1Se2 | 22.081 | 202 | −47.13847 | 0.206 | 0.0522 |
| VASP | r2scan+rvv10 (spin) | 500 | Si4Pb8Se16 | 30.425 | 4 | −722.88004 |  | 0.0894 |
| VASP | r2scan+rvv10 | 600 | Si4Pb8Se16 | 28.580 | 4 | −723.08441 | 0.048 | 0.0083 |
| VASP | r2scan+rvv10 | 600 | Si4Pb8Se16 | 28.580 | 14 | −723.19399 | −0.008 | 0.0319 |
| VASP | r2scan+rvv10 (spin) | 500 | Si2Se4 | 31.674 | 8 | −76.92326 |  | 0.0597 |
| VASP | r2scan+rvv10 | 600 | Si2Se4 | 28.003 | 8 | −76.99636 | 0.027 | 0.0018 |
| VASP | r2scan+rvv10 | 600 | Si2Se4 | 28.027 | 8 | −76.99661 | 0.007 | 0.0023 |
| VASP | r2scan+rvv10 | 600 | Si2Se4 | 28.027 | 27 | −76.99295 | 0.039 | 0.0080 |
| VASP | r2scan+rvv10 (spin) | 500 | Si3O6 | 12.652 | 13 | −88.07432 |  | 0.0494 |
| VASP | r2scan+rvv10 | 600 | Si3O6 | 12.206 | 7 | −88.09408 | −0.076 | 0.0245 |
| VASP | r2scan+rvv10 | 600 | Si3O6 | 12.206 | 27 | −88.09413 | −0.070 | 0.0245 |
| VASP | r2scan+rvv10 (spin) | 500 | Se10Ti2 | 25.717 | 9 | −179.17264 |  | 0.1668 |
| VASP | r2scan+rvv10 | 600 | Se10Ti2 | 24.358 | 9 | −179.27842 | 0.055 | 0.0080 |
| VASP | r2scan+rvv10 | 600 | Se10Ti2 | 24.358 | 28 | −179.22489 | 0.107 | 0.0547 |
| VASP | r2scan+rvv10 | 600 | Se10Ti2 | 24.358 | 23 | −179.26967 | 0.110 | 0.0868 |
